# Phonons of S1 in DFT: Sr5Ge2Cl2

Calculated with VASP (r²SCAN+rVV10) and phonopy.

## The displacements

| Run | Atom | Displacement (Å) | Energy above the undisplaced cell (meV) | Restoring force over displacement (eV/Å²) | Electronic steps |
| --- | --- | --- | --- | --- | --- |
| 1 | Cl 1 | 0.0000 −0.0200 0.0000 | 0.25 | 1.761 | 11 |
| 2 | Cl 1 | −0.0200 0.0000 0.0000 | 0.57 | 3.314 | 11 |
| 3 | Cl 1 | 0.0000 0.0000 −0.0200 | 0.77 | 3.304 | 10 |
| 4 | Ge 9 | 0.0000 −0.0200 0.0000 | 0.47 | 3.268 | 11 |
| 5 | Ge 9 | −0.0200 0.0000 0.0000 | 0.49 | 5.009 | 11 |
| 6 | Ge 9 | 0.0000 0.0000 −0.0200 | 0.14 | 5.301 | 10 |
| 7 | Sr 17 | −0.0154 −0.0128 0.0000 | 0.66 | 2.754 | 11 |
| 8 | Sr 17 | 0.0000 0.0000 −0.0200 | 1.08 | 5.206 | 10 |
| 9 | Sr 19 | 0.0000 −0.0200 0.0000 | 0.72 | 2.185 | 11 |
| 10 | Sr 19 | −0.0200 0.0000 0.0000 | 1.29 | 5.146 | 11 |
| 11 | Sr 19 | 0.0000 0.0000 −0.0200 | 0.83 | 4.131 | 10 |
| 12 | Sr 23 | 0.0000 −0.0085 −0.0181 | 0.62 | 3.455 | 12 |
| 13 | Sr 23 | −0.0200 0.0000 0.0000 | 0.74 | 3.490 | 10 |
| 14 | Sr 24 | 0.0000 −0.0085 −0.0181 | 1.15 | 4.281 | 10 |
| 15 | Sr 24 | −0.0200 0.0000 0.0000 | 0.52 | 2.404 | 11 |
| 16 | Cl 1 | 0.0000 0.0200 0.0000 | 0.55 | 1.868 | 11 |
| 17 | Cl 1 | 0.0200 0.0000 0.0000 | 0.82 | 3.214 | 10 |
| 18 | Cl 1 | 0.0000 0.0000 0.0200 | 0.62 | 3.266 | 11 |
| 19 | Ge 9 | 0.0000 0.0200 0.0000 | 0.99 | 3.172 | 10 |
| 20 | Ge 9 | 0.0200 0.0000 0.0000 | 1.70 | 5.246 | 11 |
| 21 | Ge 9 | 0.0000 0.0000 0.0200 | 2.07 | 4.853 | 10 |
| 22 | Sr 17 | 0.0154 0.0128 0.0000 | 0.52 | 2.778 | 12 |
| 23 | Sr 19 | 0.0000 0.0200 0.0000 | 0.22 | 2.136 | 10 |
| 24 | Sr 19 | 0.0200 0.0000 0.0000 | 0.85 | 5.114 | 11 |
| 25 | Sr 19 | 0.0000 0.0000 0.0200 | 0.90 | 4.167 | 10 |
| 26 | Sr 23 | 0.0000 0.0085 0.0181 | 0.83 | 3.439 | 10 |
| 27 | Sr 24 | 0.0000 0.0085 0.0181 | 0.65 | 4.293 | 10 |
| 28 | Sr 17 | 0.0000 0.0000 0.0200 | 1.08 | 5.205 | 11 |
| 29 | Sr 23 | 0.0200 0.0000 0.0000 | 0.74 | 3.489 | 10 |
| 30 | Sr 24 | 0.0200 0.0000 0.0000 | 0.52 | 2.404 | 11 |

## The run that the report quotes

```
DAV:   4    -0.594789483236E+03    0.18582E-01   -0.17467E-01  2544   0.210E+00    0.382E+00
DAV:   5    -0.594792083302E+03   -0.26001E-02   -0.19413E-02  2912   0.366E-01    0.383E-01
DAV:   6    -0.594791912864E+03    0.17044E-03   -0.63027E-04  2616   0.139E-01    0.370E-01
DAV:   7    -0.594791776025E+03    0.13684E-03   -0.29712E-04  2496   0.882E-02    0.113E-01
DAV:   8    -0.594791758681E+03    0.17344E-04   -0.23761E-05  2232   0.140E-02    0.518E-02
DAV:   9    -0.594791753224E+03    0.54576E-05   -0.25065E-06  1376   0.812E-03    0.262E-02
DAV:  10    -0.594791754231E+03   -0.10075E-05   -0.82865E-07  1152   0.477E-03
   1 F= -.59479175E+03 E0= -.59479175E+03  d E =-.397357E-18
```

```
  FREE ENERGIE OF THE ION-ELECTRON SYSTEM (eV)
  ---------------------------------------------------
  free  energy   TOTEN  =      -594.79175423 eV

  energy  without entropy=     -594.79175423  energy(sigma->0) =     -594.79175423
 POSITION                                       TOTAL-FORCE (eV/Angst)
 -----------------------------------------------------------------------------------
     -2.98709     -5.36177    -11.40324        -0.005958     -0.006768     -0.001737
     -7.52816     -5.36177     -4.79390        -0.002278     -0.007993     -0.005325
     -1.55397     -2.21462    -11.40324         0.007467      0.007766      0.001171
     -6.09503     -2.21462     -4.79390         0.008776      0.006702     -0.002994
     -2.98709     -2.21462     -3.30467        -0.008157      0.006541      0.003225
     -7.52816     -2.21462    -12.89247        -0.007311      0.007812     -0.005938
     -1.55397     -5.36177     -3.30467         0.004609     -0.007988      0.000295
     -6.09503     -5.36177    -12.89247         0.006743     -0.007344     -0.007897
     -4.03756     -5.80864     -7.03480        -0.034252     -0.010846      0.056075
     -5.04457     -1.76775     -9.18234         0.027042      0.011267      0.049545
     -0.50350     -1.76775     -7.01480         0.029493      0.013955     -0.044708
     -8.57862     -5.80864     -9.18234        -0.031066     -0.013383      0.051836
     -4.03756     -1.76775    -15.11337        -0.029475      0.013530     -0.052960
     -5.04457     -5.80864     -1.08377         0.030526     -0.011726      0.043923
     -0.50350     -5.80864    -15.11337         0.029449     -0.013345     -0.052862
     -8.57862     -1.76775     -1.08377        -0.029401      0.013239      0.049232
     -4.54106     -4.95360     -4.04928         0.005579     -0.001999     -0.030612
      0.00000     -2.62279     -4.04928         0.000069     -0.004210     -0.001627
     -1.02755     -6.06951     -6.21087         0.003406      0.012891     -0.011643
     -8.05458     -1.50688     -9.98626        -0.010453     -0.011861      0.000753
     -3.51351     -1.50688     -6.21087        -0.010761     -0.013545     -0.008732
     -5.56862     -6.06951     -9.98626         0.009168      0.012211     -0.009895
     -6.81160      0.00000     -6.87713         0.000015     -0.000452     -0.012620
     -6.81160     -3.78819     -7.40800         0.000605      0.000232      0.006761
     -2.27053      0.00000     -9.32001         0.000912      0.000001     -0.001601
     -2.27053     -3.78819     -8.78913         0.005578      0.006620     -0.026770
     -4.54106     -2.62279    -12.14785         0.000285     -0.006562      0.003010
      0.00000     -4.95360    -12.14785        -0.000768      0.006181      0.002876
     -1.02755     -1.50688    -14.30944         0.011477     -0.012546      0.000296
     -8.05458     -6.06951     -1.88770        -0.011885      0.011819      0.001589
     -3.51351     -6.06951    -14.30944        -0.010967      0.012467      0.001784
     -5.56862     -1.50688     -1.88770         0.011180     -0.012740      0.001504
     -6.81160     -3.78819    -15.50657        -0.000487      0.000579      0.015377
     -6.81160      0.00000    -14.97569        -0.000162     -0.000295     -0.003961
     -2.27053     -3.78819     -0.69056         0.000460      0.000714     -0.013733
     -2.27053      0.00000     -1.22144         0.000544     -0.000927      0.006364
 -----------------------------------------------------------------------------------
    total drift:                               -0.000302      0.000016      0.013609
```

## Frequencies at the wave vectors that the supercell holds, in THz

Further known sources of error: the phonons' missing dipole–dipole term.
